# More states and competing phases in DFT: Cs2KZn6H12Au3N6O30

DFT here is VASP in r²SCAN+rVV10.

ZnAu2O4, as DFT relaxed it:
I41/amd (origin choice 1); a 5.856, b 5.856, c 11.303, α 90.0, β 90.0, γ 90.0
Zn 4a 0.000 0.000 0.000
Au 8d 0.000 0.250 0.625
O 16h 0.773 0.000 0.652
Zn has 4 O at 1.95 Å; Au has 4 O at 2.00 Å.

The relaxation of ZnAu2O4 on the coarser k-mesh, printed by the script:
step   energy/eV  volume/Å³  force/(eV/Å)  pressure/GPa  cycles
   1  -268.08212     195.46        0.0404        -1.518      10
   2  -268.08031    191.557        0.0441        -0.127      34
   3  -268.09218    193.562        0.0064         0.074      13
   4  -268.09217    193.623        0.0006         0.098      14
   5   -268.0908    194.271        0.0151        -0.452      13
   6  -268.09217     193.82        0.0024        -0.146      14

VASP's OSZICAR for ZnAu2O4, on the final 5×5×4 k-mesh:
       N       E                     dE             d eps       ncg     rms          rms(c)
DAV:   1    -0.268094830720E+03   -0.26809E+03   -0.31934E+00 10984   0.214E+01    0.995E+00
DAV:   2    -0.268088074426E+03    0.67563E-02   -0.22841E-01 10672   0.159E+01    0.542E+00
DAV:   3    -0.268091604239E+03   -0.35298E-02   -0.40069E-02 11504   0.766E+00    0.135E+00
DAV:   4    -0.268091112196E+03    0.49204E-03   -0.90687E-03 10848   0.351E+00    0.919E-02
DAV:   5    -0.268091321210E+03   -0.20901E-03   -0.18884E-03 11528   0.397E-01    0.812E-02
DAV:   6    -0.268091375308E+03   -0.54098E-04   -0.21826E-04  8352   0.281E-01    0.720E-02
DAV:   7    -0.268091372811E+03    0.24975E-05   -0.54596E-05  7520   0.299E-01    0.382E-02
DAV:   8    -0.268091380105E+03   -0.72944E-05   -0.93285E-06  5544   0.159E-01    0.773E-03
DAV:   9    -0.268091383116E+03   -0.30109E-05   -0.32988E-06  4552   0.390E-02
   1 F= -.26809138E+03 E0= -.26809138E+03  d E =-.101108E-10

HAuO2, as DFT relaxed it:
P-1; a 4.047, b 4.602, c 5.374, α 91.3, β 90.6, γ 113.5
H 2i 0.919 0.969 0.248
Au 1c 0.000 0.500 0.000
Au 1h 0.500 0.500 0.500
O 2i 0.252 0.280 0.803
O 2i 0.951 0.724 0.699
H has 2 O at 1.10–1.32 Å; Au has 4 O at 1.99–2.00 Å.

The relaxation of HAuO2 on the coarser k-mesh, printed by the script:
step   energy/eV  volume/Å³  force/(eV/Å)  pressure/GPa  cycles
   1  -132.50532     93.131        0.1158        -0.806       7
   2   -132.5094     91.278        0.1314         0.779      10
   3  -132.51313     91.705        0.0578        -0.157      10
   4   -132.5136     91.754        0.0324        -0.003       9
   5  -132.51366     91.752         0.008         0.007      11

VASP's OSZICAR for HAuO2, on the final 6×6×4 k-mesh:
       N       E                     dE             d eps       ncg     rms          rms(c)
DAV:   1    -0.132507287146E+03   -0.13251E+03   -0.15387E+00 10440   0.178E+01    0.586E+00
DAV:   2    -0.132512844182E+03   -0.55570E-02   -0.65720E-02 12464   0.355E+00    0.366E+00
DAV:   3    -0.132513971047E+03   -0.11269E-02   -0.52905E-03 12324   0.842E-01    0.121E-01
DAV:   4    -0.132513954268E+03    0.16779E-04   -0.23233E-04 12472   0.222E-01    0.384E-02
DAV:   5    -0.132513957877E+03   -0.36089E-05   -0.35125E-05 11284   0.628E-02    0.178E-02
DAV:   6    -0.132513960824E+03   -0.29471E-05   -0.21162E-06  6584   0.227E-02    0.601E-03
DAV:   7    -0.132513961606E+03   -0.78241E-06   -0.14899E-06  5834   0.278E-02
   1 F= -.13251396E+03 E0= -.13251396E+03  d E =-.314956E-89

ZnAuO2, as DFT relaxed it:
P-1; a 3.754, b 5.245, c 5.822, α 64.6, β 71.5, γ 82.7
Zn 2i 0.711 0.726 0.515
Au 1d 0.500 0.000 0.000
Au 1c 0.000 0.500 0.000
O 2i 0.338 0.848 0.782
O 2i 0.266 0.704 0.367
Zn has 5 O at 2.00–2.19 Å; Au has 2 or 4 O at 2.01–2.03 Å.

The relaxation of ZnAuO2 on the coarser k-mesh, printed by the script:
step   energy/eV  volume/Å³  force/(eV/Å)  pressure/GPa  cycles
   1  -145.61878      99.72        0.0856        -1.457       9
   2  -145.63582     98.198        0.0165         0.104      13

VASP's OSZICAR for ZnAuO2, on the final 7×5×5 k-mesh:
       N       E                     dE             d eps       ncg     rms          rms(c)
DAV:   1    -0.145715647683E+03   -0.14572E+03   -0.23647E+00 17016   0.444E+01    0.754E+00
DAV:   2    -0.145631867257E+03    0.83780E-01   -0.50216E-01 15688   0.342E+01    0.393E+00
DAV:   3    -0.145635838077E+03   -0.39708E-02   -0.51696E-02 18960   0.542E+00    0.162E+00
DAV:   4    -0.145636267449E+03   -0.42937E-03   -0.70464E-03 16968   0.129E+00    0.176E-01
DAV:   5    -0.145636112939E+03    0.15451E-03   -0.77418E-04 17136   0.796E-01    0.932E-02
DAV:   6    -0.145636143671E+03   -0.30732E-04   -0.20526E-04 16184   0.182E-01    0.257E-02
DAV:   7    -0.145636136445E+03    0.72262E-05   -0.71906E-06  9840   0.717E-02    0.118E-02
DAV:   8    -0.145636132328E+03    0.41170E-05   -0.44730E-06  7920   0.379E-02    0.531E-03
DAV:   9    -0.145636130985E+03    0.13430E-05   -0.25203E-06  7040   0.387E-02
   1 F= -.14563613E+03 E0= -.14563613E+03  d E =-.826403E-11

AuO, as DFT relaxed it:
C2/c; a 13.117, b 3.687, c 5.620, α 90.0, β 113.9, γ 90.0
Au 4a 0.000 0.000 0.000
Au 4c 0.250 0.250 0.000
O 8f 0.165 0.898 0.125
Au has 2 or 4 O at 2.02 Å.

The relaxation of AuO on the coarser k-mesh, printed by the script:
step   energy/eV  volume/Å³  force/(eV/Å)  pressure/GPa  cycles
   1  -221.57118    129.953        0.0287        -1.402       9
   2   -221.5992    127.348        0.0425        -0.221      11
   3  -221.61903    125.681        0.0386        -0.106      10
   4  -221.62546    124.196        0.0199         0.065      12

VASP's OSZICAR for AuO, on the final 9×7×6 k-mesh:
       N       E                     dE             d eps       ncg     rms          rms(c)
DAV:   1    -0.221645209377E+03   -0.22165E+03   -0.23555E+00 34992   0.207E+01    0.908E+00
DAV:   2    -0.221629672731E+03    0.15537E-01   -0.15805E-01 39272   0.817E+00    0.491E+00
DAV:   3    -0.221630656398E+03   -0.98367E-03   -0.39311E-02 39344   0.368E+00    0.257E+00
DAV:   4    -0.221630108620E+03    0.54778E-03   -0.82334E-03 40832   0.168E+00    0.153E-01
DAV:   5    -0.221630002029E+03    0.10659E-03   -0.12596E-03 38800   0.456E-01    0.834E-02
DAV:   6    -0.221629993094E+03    0.89356E-05   -0.27725E-04 41192   0.203E-01    0.831E-02
DAV:   7    -0.221629999875E+03   -0.67817E-05   -0.46577E-05 33480   0.133E-01    0.240E-02
DAV:   8    -0.221630000770E+03   -0.89443E-06   -0.57720E-06 16816   0.572E-02
   1 F= -.22163000E+03 E0= -.22162657E+03  d E =-.686713E-02

Au3O4, as DFT relaxed it:
P21/c; a 3.854, b 9.093, c 5.684, α 90.0, β 105.9, γ 90.0
Au 4e 0.221 0.138 0.948
Au 2d 0.500 0.500 0.000
O 4e 0.448 0.309 0.170
O 4e 0.046 0.047 0.229
Au has 4 O at 2.02–2.08 Å.

The relaxation of Au3O4 on the coarser k-mesh, printed by the script:
step   energy/eV  volume/Å³  force/(eV/Å)  pressure/GPa  cycles
   1  -344.03156    195.572         0.221        -1.076      21
   2  -344.05096    191.664        0.2281         0.523      17
   3  -344.09554    191.152        0.0601         0.139      16
   4  -344.09728    191.598        0.0147        -0.057      12

VASP's OSZICAR for Au3O4, on the final 9×6×4 k-mesh:
       N       E                     dE             d eps       ncg     rms          rms(c)
DAV:   1     0.528848919029E+04    0.52885E+04   -0.81747E+04 35816   0.265E+03
DAV:   2     0.661466409135E+03   -0.46270E+04   -0.44415E+04 36640   0.128E+03
DAV:   3    -0.289086000100E+03   -0.95055E+03   -0.89442E+03 60068   0.743E+02
DAV:   4    -0.434253828850E+03   -0.14517E+03   -0.13726E+03 62432   0.322E+02
DAV:   5    -0.448528023619E+03   -0.14274E+02   -0.13786E+02 64136   0.113E+02
DAV:   6    -0.449661064348E+03   -0.11330E+01   -0.11084E+01 64464   0.290E+01    0.623E+01
DAV:   7    -0.347280151894E+03    0.10238E+03   -0.54619E+01 58992   0.982E+01    0.389E+01
DAV:   8    -0.343919351578E+03    0.33608E+01   -0.20949E+01 67200   0.478E+01    0.357E+01
DAV:   9    -0.344306985466E+03   -0.38763E+00   -0.16701E+00 61244   0.115E+01    0.330E+01
DAV:  10    -0.344096204159E+03    0.21078E+00   -0.47533E-01 60360   0.973E+00    0.192E+01
DAV:  11    -0.344112921313E+03   -0.16717E-01   -0.50025E-01 59304   0.744E+00    0.519E+00
DAV:  12    -0.344109448885E+03    0.34724E-02   -0.56301E-02 64872   0.276E+00    0.295E+00
DAV:  13    -0.344107130570E+03    0.23183E-02   -0.99828E-03 60176   0.917E-01    0.220E+00
DAV:  14    -0.344106528006E+03    0.60256E-03   -0.97571E-03 58704   0.753E-01    0.102E+00
DAV:  15    -0.344107083203E+03   -0.55520E-03   -0.15395E-03 63216   0.291E-01    0.578E-01
DAV:  16    -0.344107384047E+03   -0.30084E-03   -0.32845E-04 59040   0.236E-01    0.151E-01
DAV:  17    -0.344107399667E+03   -0.15620E-04   -0.28944E-05 42936   0.575E-02    0.889E-02
DAV:  18    -0.344107414025E+03   -0.14358E-04   -0.25992E-05 35704   0.549E-02    0.195E-02
DAV:  19    -0.344107414735E+03   -0.71042E-06   -0.45235E-06 22048   0.283E-02
   1 F= -.34410741E+03 E0= -.34409418E+03  d E =-.264690E-01  mag=     1.1202

CsAuN4O12, as DFT relaxed it:
P21/c; a 8.695, b 7.243, c 9.906, α 90.0, β 117.3, γ 90.0
Cs 2c 0.000 0.000 0.500
Au 2b 0.500 0.500 0.500
N 4e 0.233 0.759 0.355
N 4e 0.650 0.901 0.808
O 4e 0.559 0.470 0.239
O 4e 0.894 0.325 0.250
O 4e 0.304 0.814 0.485
O 4e 0.664 0.858 0.947
O 4e 0.736 0.803 0.769
O 4e 0.703 0.108 0.180
Cs has 10 O at 3.03–3.27 Å; Au has 4 O at 2.01 Å; N has 3 O at 1.21–1.36 Å.

The relaxation of CsAuN4O12 on the coarser k-mesh, printed by the script:
step   energy/eV  volume/Å³  force/(eV/Å)  pressure/GPa  cycles
   1   -379.5486    608.284        0.2293         -0.55      11
   2  -379.60123    596.198         0.235        -0.395      12
   3  -379.67782    577.832        0.1956        -0.177      11
   4  -379.72451    562.813        0.1434         0.002      10
   5  -379.74253     551.46        0.0598         0.002      11
   6  -379.73953    545.523        0.1466         0.092      11
   7   -379.7526    552.252        0.1037         0.008      10
   8  -379.75296    553.432        0.0457         -0.15      10
   9  -379.75666    554.322          0.03        -0.044       9

VASP's OSZICAR for CsAuN4O12, on the final 3×3×3 k-mesh:
       N       E                     dE             d eps       ncg     rms          rms(c)
DAV:   1    -0.379743037307E+03   -0.37974E+03   -0.55607E+00  4040   0.208E+01    0.450E+00
DAV:   2    -0.379755521107E+03   -0.12484E-01   -0.73601E-01  6040   0.673E+00    0.503E+00
DAV:   3    -0.379757468210E+03   -0.19471E-02   -0.28490E-02  5584   0.900E-01    0.462E+00
DAV:   4    -0.379762409606E+03   -0.49414E-02   -0.12942E-02  6008   0.938E-01    0.119E+00
DAV:   5    -0.379757690303E+03    0.47193E-02   -0.88423E-03  5952   0.888E-01    0.478E-01
DAV:   6    -0.379757632543E+03    0.57761E-04   -0.25295E-03  5792   0.218E-01    0.359E-01
DAV:   7    -0.379757696090E+03   -0.63547E-04   -0.28005E-04  5876   0.933E-02    0.217E-01
DAV:   8    -0.379757591603E+03    0.10449E-03   -0.24150E-04  6000   0.123E-01    0.986E-02
DAV:   9    -0.379757575263E+03    0.16340E-04   -0.78600E-05  4192   0.595E-02    0.564E-02
DAV:  10    -0.379757573000E+03    0.22626E-05   -0.31233E-05  3144   0.370E-02
   1 F= -.37975757E+03 E0= -.37975757E+03  d E =-.636361E-27

KAuN4O12, as DFT relaxed it:
P21/c; a 8.358, b 6.946, c 9.764, α 90.0, β 120.5, γ 90.0
K 2d 0.500 0.500 0.000
Au 2a 0.000 0.000 0.000
N 4e 0.301 0.255 0.164
N 4e 0.835 0.391 0.681
O 4e 0.935 0.978 0.262
O 4e 0.566 0.825 0.220
O 4e 0.239 0.302 0.025
O 4e 0.825 0.348 0.543
O 4e 0.736 0.291 0.711
O 4e 0.782 0.611 0.305
K has 8 O at 2.69–2.97 Å; Au has 4 O at 2.01 Å; N has 3 O at 1.21–1.35 Å.

The relaxation of KAuN4O12 on the coarser k-mesh, printed by the script:
step   energy/eV  volume/Å³  force/(eV/Å)  pressure/GPa  cycles
   1  -343.21575    556.006        0.1941        -0.942       8
   2  -343.29637    544.959        0.2072        -0.811      12
   3  -343.42501    525.603         0.202        -0.542       9
   4  -343.49947    511.114        0.1615        -0.412      10
   5  -343.54422    496.135        0.1205        -0.086      11
   6   -343.5426    484.584        0.1246        -0.137      12
   7  -343.55433    486.943        0.0949         0.106       9
   8  -343.55594    487.826        0.0879        -0.264       9
   9  -343.55715    488.589        0.0265        -0.138       9

VASP's OSZICAR for KAuN4O12, on the final 4×3×3 k-mesh:
       N       E                     dE             d eps       ncg     rms          rms(c)
DAV:   1    -0.343550891920E+03   -0.34355E+03   -0.54990E+00  6246   0.212E+01    0.397E+00
DAV:   2    -0.343553141205E+03   -0.22493E-02   -0.70827E-01  8720   0.697E+00    0.494E+00
DAV:   3    -0.343557162128E+03   -0.40209E-02   -0.37824E-02  8466   0.108E+00    0.481E+00
DAV:   4    -0.343569001132E+03   -0.11839E-01   -0.30420E-02  9200   0.159E+00    0.363E+00
DAV:   5    -0.343564529367E+03    0.44718E-02   -0.22867E-02  7790   0.940E-01    0.219E+00
DAV:   6    -0.343561152320E+03    0.33770E-02   -0.62008E-03  8984   0.490E-01    0.178E+00
DAV:   7    -0.343560070875E+03    0.10814E-02   -0.11138E-03  8798   0.199E-01    0.156E+00
DAV:   8    -0.343557635663E+03    0.24352E-02   -0.54443E-03  8712   0.532E-01    0.772E-01
DAV:   9    -0.343556812326E+03    0.82334E-03   -0.27993E-03  9260   0.330E-01    0.348E-01
DAV:  10    -0.343556838651E+03   -0.26325E-04   -0.24788E-04  7496   0.865E-02    0.392E-01
DAV:  11    -0.343556759134E+03    0.79517E-04   -0.53043E-04  8736   0.170E-01    0.164E-01
DAV:  12    -0.343556747233E+03    0.11901E-04   -0.29421E-04  8928   0.104E-01    0.538E-02
DAV:  13    -0.343556755332E+03   -0.80988E-05   -0.15231E-05  3950   0.402E-02
   1 F= -.34355676E+03 E0= -.34355676E+03  d E =-.105276E-79

H7AuN4O15, as DFT relaxed it:
C2/c; a 11.928, b 8.360, c 12.103, α 90.0, β 117.2, γ 90.0
H 8f 0.953 0.914 0.613
H 8f 0.860 0.886 0.466
H 4a 0.000 0.000 0.500
H 8f 0.571 0.257 0.763
Au 4c 0.750 0.750 0.000
N 8f 0.547 0.971 0.898
N 8f 0.718 0.699 0.755
O 8f 0.437 0.008 0.834
O 8f 0.635 0.061 0.954
O 8f 0.568 0.812 0.904
O 8f 0.742 0.726 0.668
O 8f 0.647 0.599 0.758
O 8f 0.782 0.794 0.853
O 8f 0.919 0.962 0.528
O 4e 0.000 0.826 0.750
H has 1 or 2 O at 0.97–1.20 Å; Au has 4 O at 2.01 Å; N has 3 O at 1.21–1.34 Å.

The relaxation of H7AuN4O15 on the coarser k-mesh, printed by the script:
step   energy/eV  volume/Å³  force/(eV/Å)  pressure/GPa  cycles
   1  -423.29445    554.029        0.1836        -0.377      10
   2  -423.31924    543.015        0.1947         0.018      10
   3  -423.33369    535.912        0.0657         0.049      10
   4  -423.33403    533.881        0.0951        -0.309       9
   5  -423.33866    535.663        0.0442        -0.219       9
   6  -423.34002    536.607        0.0274         -0.29       9

VASP's OSZICAR for H7AuN4O15, on the final 4×4×2 k-mesh:
       N       E                     dE             d eps       ncg     rms          rms(c)
DAV:   1    -0.423351659781E+03   -0.42335E+03   -0.60557E+00  8715   0.201E+01    0.627E+00
DAV:   2    -0.423336102237E+03    0.15558E-01   -0.56586E-01 11640   0.462E+00    0.404E+00
DAV:   3    -0.423343834590E+03   -0.77324E-02   -0.78961E-02 11460   0.133E+00    0.836E-01
DAV:   4    -0.423340609065E+03    0.32255E-02   -0.15600E-02 12090   0.100E+00    0.151E-01
DAV:   5    -0.423340449999E+03    0.15907E-03   -0.20655E-03 10830   0.276E-01    0.476E-02
DAV:   6    -0.423340483348E+03   -0.33349E-04   -0.32271E-04 11550   0.834E-02    0.230E-02
DAV:   7    -0.423340486125E+03   -0.27772E-05   -0.11994E-05  5640   0.293E-02
   1 F= -.42334049E+03 E0= -.42334049E+03  d E =-.811227E-35

Zn3H4O5, as DFT relaxed it:
P-3m1; a 3.125, b 3.125, c 11.745, α 90.0, β 90.0, γ 120.0
Zn 2d 0.333 0.667 0.102
Zn 1b 0.000 0.000 0.500
H 2d 0.667 0.333 0.274
H 2d 0.333 0.667 0.329
O 2d 0.667 0.333 0.589
O 2d 0.333 0.667 0.808
O 1a 0.000 0.000 0.000
Zn has 6 O at 2.09–2.17 Å; H has 1 O at 0.96 Å.

The relaxation of Zn3H4O5 on the coarser k-mesh, printed by the script:
step  energy/eV  volume/Å³  force/(eV/Å)  pressure/GPa  cycles
   1  -83.72891    104.011         0.133        -1.128       8
   2  -83.75576    101.938        0.1502         -0.33      13
   3  -83.78075    100.083        0.1549        -0.005      13
   4  -83.78502     99.015         0.054         0.042      13
   5   -83.7854     99.335        0.0023         0.025       9

VASP's OSZICAR for Zn3H4O5, on the final 9×9×2 k-mesh:
       N       E                     dE             d eps       ncg     rms          rms(c)
DAV:   1    -0.840498423660E+02   -0.84050E+02   -0.47642E+00  4400   0.793E+01    0.337E+00
DAV:   2    -0.837815024634E+02    0.26834E+00   -0.12902E+00  3808   0.586E+01    0.672E-01
DAV:   3    -0.837900327846E+02   -0.85303E-02   -0.15238E-01  4248   0.461E+00    0.280E-01
DAV:   4    -0.837885240045E+02    0.15088E-02   -0.59390E-03  4352   0.258E+00    0.186E-01
DAV:   5    -0.837873018375E+02    0.12222E-02   -0.22139E-03  4640   0.277E+00    0.471E-02
DAV:   6    -0.837873183274E+02   -0.16490E-04   -0.11082E-03  4048   0.633E-01    0.358E-02
DAV:   7    -0.837872916526E+02    0.26675E-04   -0.10512E-04  4664   0.206E-01    0.145E-02
DAV:   8    -0.837872942506E+02   -0.25979E-05   -0.91383E-06  3000   0.290E-01
   1 F= -.83787294E+02 E0= -.83787294E+02  d E =-.181661E-30

ZnN2O6, as DFT relaxed it:
R-3; a 10.369, b 10.369, c 12.732, α 90.0, β 90.0, γ 120.0
Zn 9e 0.500 0.500 0.000
Zn 3a 0.000 0.000 0.000
N 6c 0.333 0.667 0.002
N 18f 0.230 0.274 0.118
O 18f 0.321 0.541 0.002
O 18f 0.073 0.902 0.116
O 18f 0.319 0.286 0.048
O 18f 0.572 0.607 0.142
Zn has 6 O at 2.05–2.16 Å; N has 3 O at 1.25 Å.

The relaxation of ZnN2O6 on the coarser k-mesh, printed by the script:
step   energy/eV  volume/Å³  force/(eV/Å)  pressure/GPa  cycles
   1  -266.94451    405.232         0.207         -0.36       8
   2  -266.98067     397.18        0.2122         0.433      13
   3  -266.99876    394.406        0.0552         -0.12      12
   4    -267.003    395.188        0.0332        -0.325      12

VASP's OSZICAR for ZnN2O6, on the final 3×3×3 k-mesh:
       N       E                     dE             d eps       ncg     rms          rms(c)
DAV:   1    -0.267100314847E+03   -0.26710E+03   -0.57023E+00  2896   0.284E+01    0.264E+00
DAV:   2    -0.266996514693E+03    0.10380E+00   -0.81433E-01  3208   0.177E+01    0.994E-01
DAV:   3    -0.267002531899E+03   -0.60172E-02   -0.12060E-01  3568   0.287E+00    0.512E-01
DAV:   4    -0.267001183658E+03    0.13482E-02   -0.11360E-02  3528   0.230E+00    0.246E-01
DAV:   5    -0.267000629640E+03    0.55402E-03   -0.31743E-03  3376   0.955E-01    0.478E-02
DAV:   6    -0.267000695876E+03   -0.66236E-04   -0.12187E-03  3264   0.489E-01    0.253E-02
DAV:   7    -0.267000713041E+03   -0.17165E-04   -0.21647E-04  2720   0.268E-01    0.105E-02
DAV:   8    -0.267000705898E+03    0.71429E-05   -0.30718E-05  1816   0.981E-02
   1 F= -.26700071E+03 E0= -.26700071E+03  d E =-.898897E-23

H7NO6, as DFT relaxed it:
P212121; a 3.281, b 9.340, c 14.459, α 90.0, β 90.0, γ 90.0
H 4a 0.291 0.573 0.696
H 4a 0.949 0.469 0.666
H 4a 0.352 0.788 0.384
H 4a 0.060 0.681 0.334
H 4a 0.343 0.590 0.445
H 4a 0.393 0.412 0.461
H 4a 0.324 0.518 0.551
N 4a 0.177 0.273 0.333
O 4a 0.023 0.389 0.309
O 4a 0.190 0.168 0.278
O 4a 0.323 0.258 0.413
O 4a 0.112 0.551 0.643
O 4a 0.461 0.508 0.488
O 4a 0.171 0.706 0.395
H has 1 O at 0.98–1.06 Å; N has 3 O at 1.25–1.26 Å.

The relaxation of H7NO6 on the coarser k-mesh, printed by the script:
step   energy/eV  volume/Å³  force/(eV/Å)  pressure/GPa  cycles
   1  -319.03219    512.297        0.1345        -1.386       7
   2  -319.10333    504.048        0.1367        -1.252      10
   3  -319.15861    497.013        0.1293         -1.13      10
   4  -319.20758    490.583        0.1203        -1.068      10
   5  -319.24772    484.573        0.1129        -0.985      10
   6  -319.28558    478.658        0.1027        -0.907      10
   7  -319.31881     472.74        0.0922         -0.83      10
   8  -319.34738    466.768        0.0772        -0.726      10
   9  -319.37241    460.392        0.0668        -0.647      10
  10  -319.39164    454.118        0.0502        -0.455      10
  11  -319.40074    446.821        0.0916        -0.393      10
  12  -319.40098    443.074        0.0386        -0.164      10

VASP's OSZICAR for H7NO6, on the final 7×3×2 k-mesh:
       N       E                     dE             d eps       ncg     rms          rms(c)
DAV:   1    -0.319400735320E+03   -0.31940E+03   -0.39040E+00  5640   0.164E+01    0.166E+00
DAV:   2    -0.319401473621E+03   -0.73830E-03   -0.28097E-01  8170   0.306E+00    0.878E-01
DAV:   3    -0.319403121138E+03   -0.16475E-02   -0.20880E-02  8170   0.590E-01    0.392E-01
DAV:   4    -0.319403313889E+03   -0.19275E-03   -0.20599E-03  8440   0.344E-01    0.843E-02
DAV:   5    -0.319403283957E+03    0.29932E-04   -0.47667E-04  8160   0.126E-01    0.210E-02
DAV:   6    -0.319403294065E+03   -0.10108E-04   -0.81532E-05  6880   0.368E-02
   1 F= -.31940329E+03 E0= -.31940329E+03  d E =-.133041E-28

CsNO4, as DFT relaxed it:
P-1; a 5.645, b 6.297, c 7.170, α 96.7, β 106.2, γ 115.2
Cs 2i 0.495 0.297 0.714
N 2i 0.808 0.319 0.280
O 2i 0.024 0.089 0.969
O 2i 0.141 0.535 0.826
O 2i 0.569 0.221 0.292
O 2i 0.007 0.731 0.627
Cs has 11 O at 3.10–3.61 Å; N has 3 O at 1.25–1.26 Å; O–O contacts of 1.21 Å.

The relaxation of CsNO4 on the coarser k-mesh, printed by the script:
step   energy/eV  volume/Å³  force/(eV/Å)  pressure/GPa  cycles
   1   -127.7245    220.964        0.3708        -0.326      19
   2  -127.73224    216.571        0.3618         0.011      11
   3  -127.74895    213.817        1.1134        -0.335      14
   4  -127.75273      215.8        0.2857        -0.246      13
   5  -127.75892     216.62        0.5188         0.192      14
   6  -127.76719    215.723        0.6097        -0.176      11
   7  -127.76987    214.843        0.0801         -0.07      11
   8   -127.7716    215.054        0.0799         -0.15      14
   9  -127.77317      214.8        0.2188        -0.267      12
  10  -127.77441    214.434        0.0891        -0.182      12
  11  -127.77577    213.938        0.0661        -0.162      12
  12  -127.77663    213.226        0.0874        -0.077      12
  13  -127.77688    212.637        0.0834        -0.125      12
  14   -127.7771    212.799        0.0306         0.012      18
  15  -127.77632     214.08        0.1416        -0.065      17
  16  -127.77709    213.273        0.0312        -0.133      12
  17  -127.77716    213.123        0.0036        -0.084      12

VASP's OSZICAR for CsNO4, on the final 5×4×4 k-mesh:
       N       E                     dE             d eps       ncg     rms          rms(c)
DAV:   1     0.995022714166E+03    0.99502E+03   -0.35755E+04  9240   0.154E+03
DAV:   2    -0.179596678005E+01   -0.99682E+03   -0.96233E+03 15171   0.613E+02
DAV:   3    -0.153617606839E+03   -0.15182E+03   -0.14819E+03 14432   0.239E+02
DAV:   4    -0.159081655710E+03   -0.54640E+01   -0.53897E+01 14360   0.550E+01
DAV:   5    -0.159256295161E+03   -0.17464E+00   -0.17390E+00 15232   0.877E+00
DAV:   6    -0.159262213240E+03   -0.59181E-02   -0.59077E-02 15104   0.160E+00    0.164E+01
DAV:   7    -0.129374919587E+03    0.29887E+02   -0.43471E+00 14256   0.173E+01    0.117E+01
DAV:   8    -0.127764736532E+03    0.16102E+01   -0.11077E+01 15144   0.258E+01    0.583E+00
DAV:   9    -0.127773531988E+03   -0.87955E-02   -0.10517E+00 14496   0.871E+00    0.462E+00
DAV:  10    -0.127778466511E+03   -0.49345E-02   -0.54338E-01 15224   0.556E+00    0.127E+00
DAV:  11    -0.127776854891E+03    0.16116E-02   -0.20512E-01 15240   0.359E+00    0.115E+00
DAV:  12    -0.127779634316E+03   -0.27794E-02   -0.60394E-02 14680   0.246E+00    0.655E-01
DAV:  13    -0.127776067292E+03    0.35670E-02   -0.17407E-02 14600   0.122E+00    0.253E-01
DAV:  14    -0.127777269424E+03   -0.12021E-02   -0.39135E-03 14088   0.432E-01    0.161E-01
DAV:  15    -0.127777296709E+03   -0.27285E-04   -0.48126E-04 14616   0.189E-01    0.817E-02
DAV:  16    -0.127777267968E+03    0.28741E-04   -0.30114E-04 14920   0.143E-01    0.347E-02
DAV:  17    -0.127777268168E+03   -0.19963E-06   -0.36344E-05 14536   0.564E-02    0.167E-02
DAV:  18    -0.127777265638E+03    0.25302E-05   -0.69412E-06  9920   0.271E-02
   1 F= -.12777727E+03 E0= -.12777727E+03  d E =-.125040E-16  mag=     2.0000
